# A search for the easiest hydrolysis for F1-1: KRbAgSn3F9

Its self-consistent runs, the preliminary ones and those for corrections included. Energies and band edges depend on the cutoff and k-points, and different programs and functionals share no zero
| Program | Functional | Cutoff (eV) | Cell | Å³/atom | k-points | Energy (eV) | Pressure (GPa) | Largest force (eV/Å) |
| --- | --- | --- | --- | --- | --- | --- | --- | --- |
| VASP | r2scan+rvv10 (spin) | 500 | Sn8F16 | 18.086 | 6 | −297.78426 |  | 0.1090 |
| VASP | r2scan+rvv10 | 600 | Sn8F16 | 16.644 | 6 | −297.94433 | 0.050 | 0.0166 |
| VASP | r2scan+rvv10 | 600 | Sn8F16 | 16.644 | 20 | −297.94748 | 0.074 | 0.0172 |
| VASP | r2scan+rvv10 (spin) | 500 | K6Sn12F30 | 18.760 | 6 | −551.45131 |  | 0.1318 |
| VASP | r2scan+rvv10 | 600 | K6Sn12F30 | 17.884 | 3 | −551.68063 | −0.007 | 0.0379 |
| VASP | r2scan+rvv10 | 600 | K6Sn12F30 | 17.884 | 14 | −551.68095 | 0.012 | 0.0380 |
| VASP | r2scan+rvv10 (spin) | 500 | Rb2Sn1F6 | 16.778 | 10 | −100.25973 |  | 0.0145 |
| VASP | r2scan+rvv10 | 600 | Rb2Sn1F6 | 16.288 | 10 | −100.26470 | 0.036 | 0.0034 |
| VASP | r2scan+rvv10 | 600 | Rb2Sn1F6 | 16.288 | 26 | −100.26625 | 0.010 | 0.0045 |
| VASP | r2scan+rvv10 | 600 | O1H2 | 650.000 | 1 | −15.06425 | −0.002 | 0.0013 |
| VASP | r2scan+rvv10 | 600 | O1H2 | 650.000 | 1 | −15.06426 | −0.002 | 0.0012 |
| VASP | r2scan+rvv10 | 600 | F1H1 | 975.000 | 1 | −9.02222 | 0.001 | 0.0004 |
| VASP | r2scan+rvv10 (spin) | 500 | Sn2O4 | 12.091 | 15 | −83.33456 |  | 0.0493 |
| VASP | r2scan+rvv10 | 600 | Sn2O4 | 12.034 | 12 | −83.33603 | −0.226 | 0.0032 |
| VASP | r2scan+rvv10 | 600 | Sn2O4 | 12.034 | 42 | −83.34061 | −0.148 | 0.0051 |
| VASP | r2scan+rvv10 (spin) | 500 | K8H20F28 | 12.094 | 6 | −333.19923 |  | 0.2136 |
| VASP | r2scan+rvv10 | 600 | K8H20F28 | 11.445 | 4 | −333.36684 | −0.032 | 0.0173 |
| VASP | r2scan+rvv10 | 600 | K8H20F28 | 11.445 | 14 | −333.36738 | −0.087 | 0.0175 |
| VASP | r2scan+rvv10 (spin) | 500 | Sn4F8 | 16.429 | 10 | −149.03526 |  | 0.0914 |
| VASP | r2scan+rvv10 | 600 | Sn4F8 | 16.482 | 8 | −149.04516 | 0.054 | 0.0113 |
| VASP | r2scan+rvv10 | 600 | Sn4F8 | 16.482 | 26 | −149.04524 | −0.001 | 0.0127 |
| VASP | r2scan+rvv10 (spin) | 500 | Sn12O24 | 12.013 | 6 | −499.65001 |  | 0.0406 |
| VASP | r2scan+rvv10 | 600 | Sn12O24 | 11.934 | 6 | −499.66321 | 0.078 | 0.0116 |
| VASP | r2scan+rvv10 | 600 | Sn12O24 | 11.934 | 18 | −499.67825 | 0.051 | 0.0100 |
| VASP | r2scan+rvv10 (spin) | 500 | K2H6F8 | 11.567 | 8 | −92.99301 |  | 0.1295 |
| VASP | r2scan+rvv10 | 600 | K2H6F8 | 11.042 | 6 | −93.03014 | 0.069 | 0.0012 |
| VASP | r2scan+rvv10 | 600 | K2H6F8 | 11.042 | 19 | −93.03056 | −0.058 | 0.0008 |
